# Carrier masses: CaAlSClO, polymorph S6

The nominal charges in CaAlSClO are Ca +2, Al +3, S -2, Cl -1 and O -2.

Band edges (VASP, r²SCAN without spin–orbit coupling; interpolated by BoltzTraP2)
| State | Share that it stands for at 300 K | k-points | Valence top (eV) | Conduction bottom (eV) | Gap (eV) | Fit's miss at held-out points (meV) |
| --- | --- | --- | --- | --- | --- | --- |
| S6 | 1.00 | 104 | 3.514 | 6.915 | 3.402 | 0.7 |

Effective masses at 300 K and a net doping of 10¹⁷ per cm³, in mₑ (BoltzTraP2; the conductivity mass is the harmonic mean of three perpendicular axes; k and [u v w], a lattice direction within 8°, refer to the cell that was run, which may be oblique and unlike the conventional one, and directions in round brackets are Cartesian in its frame; ± is the largest change with a tenth of the k-points left out)
| State | Carriers | Edge's character in the run that relaxed the cell | Edge at k | Valleys there, with spin | Band's width (eV) | Conductivity mass | Lightest | Heaviest | Density-of-states mass |
| --- | --- | --- | --- | --- | --- | --- | --- | --- | --- |
| S6 | holes | S p 89% | (0, 0.5, 0.5) | 2 | 0.39 | 1.81 ± 0.01 | 0.74 along [1 0 0] | over 30 along (0.00, 0.00, 1.00) | 2.4 |
| S6 | electrons | O s 25%, Al s 24%, Ca s 18%, S s 13% | (0, 0, 0) | 2 | 0.64 | 0.586 ± 0.002 | 0.44 along [1 0 0] | 0.99 along (0.00, −0.06, 1.00) | 0.56 |

The undoped crystal, with the gap for atoms at rest widened by 2.00 eV, as the dielectric-dependent hybrid of r²SCAN widens it
| State | T (K) | Gap (eV) | N_c (per cm³) | N_v (per cm³) | Carriers of each kind (per cm³) |
| --- | --- | --- | --- | --- | --- |
| S6 | 300 | 5.40 | 1.1×10¹⁹ | 9.1×10¹⁹ | 1.4×10⁻²⁶ |
| S6 | 600 | 5.40 | 3.4×10¹⁹ | 2.0×10²⁰ | 0.0017 |
| S6 | 900 | 5.40 | 6.8×10¹⁹ | 3.2×10²⁰ | 1.1×10⁵ |

The doped crystal at 300 K with one time between collisions (none for a conductivity mass over 3, and no Hall factor across an axis with such a mass)
| State | Carriers | Hall factor at 10¹⁷, for a field along the lightest, middle and heaviest axes |
| --- | --- | --- |
| S6 | electrons | 1.03, 1.01, 1.00 |

No mobility from the Boltzmann equation
For holes and electrons: It would need the static permittivity and the elastic constants of this cell from DFT.

Wall time and hardware
VASP, r²SCAN, the density and the bands at 104 k-points, with their fit; 60 atoms; 2426 s on 60 CPUs (AMD EPYC)
BoltzTraP2, four fits of the bands with their transport sums; 60 atoms; 13 s on 4 CPUs (AMD EPYC)
BoltzTraP2, one fit with the sums for the Hall factor; 60 atoms; 5 s on 16 CPUs (AMD EPYC)
